# Charges and bonding: Ta5Sb4As5Se8N18, polymorph S11

Calculated with VASP (r²SCAN+rVV10 and r²SCAN).

The nominal charges in Ta5Sb4As5Se8N18 are Ta +5, Sb +5, As +5, Se -2 and N -3.

Charges and bonding of Ta5Sb4As5Se8N18 in polymorph S11
Structure: S11 (P1), 40 atoms
Method: Bader basins of the density in r²SCAN with rVV10, by critic2

Bader charges (e) and basin volumes (Å³), as each element's mean (± is the change with lighter settings, and at least 0.01)
Ta: +2.08 ± 0.01, nominal charge +5, volume 12.5, sites from +1.66 to +2.39
Sb: +0.44 ± 0.01, nominal charge +5, volume 33.8, sites from +0.06 to +0.95
As: -0.07 ± 0.01, nominal charge +5, volume 25.7, sites from -0.38 to +0.24
Se: -0.70 ± 0.01, nominal charge -2, volume 31.0, sites from -0.84 to -0.35
N: -0.34 ± 0.01, nominal charge -3, volume 18.9, sites from -1.57 to +0.08
Nominal charges are assumed with the formula, for every polymorph alike, and need not be this structure's oxidation states
Away from the nuclei: 0.003 electrons per atom

Hirshfeld charges (e), as each element's mean
Ta +0.35, Sb +0.12, As +0.03, Se -0.14, N -0.07

Least density on the line between neighbours (e/Å³), as a mean, with their mean distance and the ELF there
N–N: 4.81 at 1.10 Å, ELF 0.87
Ta–N: 0.84 at 2.07 Å, ELF 0.39
As–Se: 0.58 at 2.44 Å, ELF 0.74
As–As: 0.55 at 2.47 Å, ELF 0.76
Sb–As: 0.47 at 2.64 Å, ELF 0.71
Ta–As: 0.47 at 2.62 Å, ELF 0.55
Sb–Se: 0.41 at 2.71 Å, ELF 0.52
Ta–Se: 0.41 at 2.69 Å, ELF 0.43

Range of the smooth density's electrostatic energy at the nuclei, among each element's sites (eV; not core levels: no exchange, correlation or one-centre terms)
Ta 1.08, Sb 0.94, As 0.86, Se 0.70, N 2.72

Wall time and hardware
Rough PBE steps, only to start the orbitals (for the charges), in VASP at 600 eV, 40 atoms of S11 (P1), 32 k-points, 208 bands: 2597 s on 16 CPU cores (AMD EPYC)
r²SCAN+rVV10, self-consistent (for the charges), in VASP at 600 eV, 40 atoms of S11 (P1), 32 k-points, 208 bands: 3991 s on 16 CPU cores (AMD EPYC)
r²SCAN+rVV10, ELF of converged orbitals (for the charges), in VASP at 600 eV, 40 atoms of S11 (P1), 32 k-points, 208 bands: 72 s on 16 CPU cores (AMD EPYC)
Rough PBE steps, only to start the orbitals (for the charges' error bars), in VASP at 500 eV, 40 atoms of S11 (P1), 8 k-points, 205 bands: 434 s on 16 CPU cores (Intel(R) Xeon(R) Processor @ 2.80GHz)
r²SCAN, self-consistent (for the charges' error bars), in VASP at 500 eV, 40 atoms of S11 (P1), 8 k-points, 205 bands: 575 s on 16 CPU cores (Intel(R) Xeon(R) Processor @ 2.80GHz)
Bader basins in critic2, 40 atoms of S11 (P1), grid 54×180×320: 15.4 s with 16 CPU threads (AMD EPYC)
Hirshfeld charges in critic2, 40 atoms of S11 (P1), grid 54×180×320: 20.9 s with 16 CPU threads (AMD EPYC)
